# A swap for S267: BaEuZnBr6

Its self-consistent runs, the preliminary ones and those for corrections included. Energies and band edges depend on the cutoff and k-points, and different programs and functionals share no zero. A gap that is reported also takes in k-points off these meshes
| Program | Functional | Cutoff (eV) | Cell | Å³/atom | k-points | Energy (eV) | Band edges on its mesh (eV) | Pressure (GPa) | Largest force (eV/Å) |
| --- | --- | --- | --- | --- | --- | --- | --- | --- | --- |
| Our DFT code | r2scan+rvv10 (spin) | 500 | Ba2Eu2Zn2Br12 | 32.794 | 10 | −69661.83986 | 6.1262 7.2660 | −0.035 | 0.0204 |
| Our DFT code | r2scan+rvv10 (spin) | 500 | Ba2Eu2Zn2Br12 | 32.750 | 10 | −69661.84006 | 6.1344 7.2849 | 0.001 | 0.0085 |
| Our DFT code | r2scan+rvv10 (spin) | 500 | Ba2Eu2Zn2Br12 | 32.750 | 38 | −69661.84056 | 6.1350 7.2848 | 0.001 | 0.0084 |
| Our DFT code | r2scan+rvv10 (spin) | 500 | Eu8Ba8Zn8Br48 | 32.750 | 3 | −278647.18526 | 6.1530 7.2774 | −0.003 | 0.0112 |
| Our DFT code | r2scan+rvv10 (spin) | 500 | Eu8Ba8Zn8Br48 | 32.750 | 3 | −278647.18330 | 6.1529 7.2893 | −0.002 | 0.0112 |
| Our DFT code | r2scan+rvv10 (spin) | 500 | Ba8Eu8Zn8Br48 | 32.750 | 3 | −278647.18164 | 6.1586 7.3033 | 0.016 | 0.0089 |
| Our DFT code | r2scan+rvv10 (spin) | 500 | Ba8Eu8Zn8Br48 | 32.750 | 3 | −278647.17981 | 6.1588 7.3086 | 0.016 | 0.0089 |
| Our DFT code | r2scan+rvv10 (spin) | 500 | Eu8Ba8Zn8Br48 | 32.750 | 3 | −278647.19018 | 6.1520 7.2910 | −0.010 | 0.0107 |
| Our DFT code | r2scan+rvv10 (spin) | 500 | Eu8Ba8Zn8Br48 | 32.750 | 3 | −278647.18847 | 6.1520 7.3014 | −0.010 | 0.0108 |
| Our DFT code | r2scan+rvv10 (spin) | 500 | Ba2Eu2Zn2Br12 | 32.750 | 26 | −69661.84053 | 6.1353 7.2848 | 0.001 | 0.0084 |
| Our DFT code | r2scan+rvv10 (spin) | 500 | Ba2Eu2Zn2Br12 | 32.750 | 38 | −69661.84056 | 6.1350 7.2848 |  |  |
| Our DFT code | r2scan+rvv10 (spin) | 500 | Ba2Eu2Zn2Br12 | 32.750 | 12 | −69661.84011 | 6.1354 7.2849 | 0.001 | 0.0085 |
| Our DFT code | r2scan+rvv10 (spin) | 500 | Eu8Ba8Zn8Br48 | 32.750 | 7 | −278647.19187 | 6.1521 7.2910 | −0.011 | 0.0108 |
| Our DFT code | r2scan+rvv10 (spin) | 500 | Eu8Ba8Zn8Br48 | 32.750 | 7 | −278647.18697 | 6.1531 7.2774 | −0.003 | 0.0112 |
| Our DFT code | r2scan+rvv10 (spin) | 500 | Ba8Eu8Zn8Br48 | 32.750 | 7 | −278647.18331 | 6.1586 7.3033 | 0.015 | 0.0089 |
| Our DFT code | r2scan+rvv10 (spin) | 500 | Ba8Eu8Zn8Br48 | 32.750 | 3 | −278647.36032 | 6.1373 7.2866 | 0.005 | 0.0139 |
| Our DFT code | r2scan+rvv10 (spin) | 500 | Ba8Eu8Zn8Br48 | 32.750 | 7 | −278647.36202 | 6.1372 7.2865 | 0.005 | 0.0139 |
